# Phonons of KPb2Br5 in DFT: K16CaPb11Br32O4

Calculated with VASP (r²SCAN+rVV10) and phonopy.

## The displacements

| Run | Atom | Displacement (Å) | Energy above the undisplaced cell (meV) | Restoring force over displacement (eV/Å²) | Electronic steps |
| --- | --- | --- | --- | --- | --- |
| 1 | K 1 | 0.0148 0.0134 0.0000 | 0.22 | 1.222 | 12 |
| 2 | K 1 | −0.0148 0.0134 −0.0000 | 0.30 | 1.653 | 11 |
| 3 | K 1 | −0.0000 0.0000 0.0200 | 0.68 | 1.151 | 12 |
| 4 | Br 9 | 0.0148 0.0134 0.0000 | 0.71 | 2.550 | 11 |
| 5 | Br 9 | −0.0148 0.0134 −0.0000 | 0.47 | 1.688 | 11 |
| 6 | Br 9 | −0.0000 0.0000 0.0200 | 0.58 | 2.909 | 12 |
| 7 | Br 11 | 0.0148 0.0134 0.0000 | 0.16 | 1.384 | 11 |
| 8 | Br 11 | −0.0148 0.0134 −0.0000 | 0.41 | 2.939 | 11 |
| 9 | Br 11 | −0.0000 0.0000 0.0200 | 0.64 | 2.926 | 12 |
| 10 | Br 23 | 0.0148 0.0134 0.0000 | 0.40 | 2.347 | 11 |
| 11 | Br 23 | −0.0148 0.0134 −0.0000 | 0.67 | 2.536 | 12 |
| 12 | Br 23 | −0.0000 0.0000 0.0200 | 0.32 | 2.822 | 12 |
| 13 | Br 25 | 0.0148 0.0134 0.0000 | 0.77 | 3.732 | 11 |
| 14 | Br 25 | −0.0148 0.0134 −0.0000 | 0.93 | 3.233 | 12 |
| 15 | Br 25 | −0.0000 0.0000 0.0200 | 1.12 | 2.264 | 11 |
| 16 | Br 37 | 0.0148 0.0134 0.0000 | 1.19 | 3.074 | 12 |
| 17 | Br 37 | −0.0148 0.0134 −0.0000 | 0.96 | 3.407 | 11 |
| 18 | Br 37 | −0.0000 0.0000 0.0200 | 1.01 | 1.821 | 11 |
| 19 | Pb 49 | 0.0148 0.0134 0.0000 | 0.22 | 2.618 | 11 |
| 20 | Pb 49 | −0.0148 0.0134 −0.0000 | 0.03 | 2.584 | 11 |
| 21 | Pb 49 | −0.0000 0.0000 0.0200 | 0.76 | 2.773 | 11 |
| 22 | Pb 51 | 0.0148 0.0134 0.0000 | 0.90 | 3.880 | 11 |
| 23 | Pb 51 | −0.0148 0.0134 −0.0000 | 0.68 | 3.553 | 12 |
| 24 | Pb 51 | −0.0000 0.0000 0.0200 | 0.51 | 3.555 | 12 |
| 25 | K 1 | −0.0148 −0.0134 −0.0000 | 0.28 | 1.244 | 11 |
| 26 | K 1 | 0.0148 −0.0134 0.0000 | 0.36 | 1.666 | 12 |
| 27 | K 1 | 0.0000 0.0000 −0.0200 | −0.22 | 1.163 | 12 |
| 28 | Br 9 | −0.0148 −0.0134 −0.0000 | 0.30 | 2.487 | 12 |
| 29 | Br 9 | 0.0148 −0.0134 0.0000 | 0.19 | 1.665 | 11 |
| 30 | Br 9 | 0.0000 0.0000 −0.0200 | 0.59 | 3.016 | 12 |
| 31 | Br 11 | −0.0148 −0.0134 −0.0000 | 0.37 | 1.308 | 11 |
| 32 | Br 11 | 0.0148 −0.0134 0.0000 | 0.75 | 2.874 | 11 |
| 33 | Br 11 | 0.0000 0.0000 −0.0200 | 0.50 | 2.814 | 11 |
| 34 | Br 23 | −0.0148 −0.0134 −0.0000 | 0.52 | 2.264 | 11 |
| 35 | Br 23 | 0.0148 −0.0134 0.0000 | 0.37 | 2.630 | 11 |
| 36 | Br 23 | 0.0000 0.0000 −0.0200 | 0.82 | 2.918 | 11 |
| 37 | Br 25 | −0.0148 −0.0134 −0.0000 | 0.74 | 3.831 | 11 |
| 38 | Br 25 | 0.0148 −0.0134 0.0000 | 0.35 | 3.171 | 11 |
| 39 | Br 25 | 0.0000 0.0000 −0.0200 | −0.24 | 2.130 | 11 |
| 40 | Br 37 | −0.0148 −0.0134 −0.0000 | 0.02 | 3.007 | 11 |
| 41 | Br 37 | 0.0148 −0.0134 0.0000 | 0.39 | 3.297 | 11 |
| 42 | Br 37 | 0.0000 0.0000 −0.0200 | −0.31 | 1.698 | 11 |
| 43 | Pb 49 | −0.0148 −0.0134 −0.0000 | 0.86 | 2.795 | 12 |
| 44 | Pb 49 | 0.0148 −0.0134 0.0000 | 1.06 | 2.857 | 11 |
| 45 | Pb 49 | 0.0000 0.0000 −0.0200 | 0.35 | 2.803 | 11 |
| 46 | Pb 51 | −0.0148 −0.0134 −0.0000 | 0.66 | 3.848 | 11 |
| 47 | Pb 51 | 0.0148 −0.0134 0.0000 | 0.71 | 3.428 | 11 |
| 48 | Pb 51 | 0.0000 0.0000 −0.0200 | 0.92 | 3.585 | 12 |

## The run that the report quotes

```
DAV:   6    -0.156128805703E+04    0.64155E-03   -0.25991E-03  1112   0.161E-01    0.125E-01
DAV:   7    -0.156128792624E+04    0.13079E-03   -0.98857E-04  1056   0.686E-02    0.403E-02
DAV:   8    -0.156128794339E+04   -0.17154E-04   -0.85562E-05  1120   0.326E-02    0.143E-02
DAV:   9    -0.156128794972E+04   -0.63238E-05   -0.22159E-05   840   0.136E-02    0.671E-03
DAV:  10    -0.156128795662E+04   -0.69075E-05   -0.13743E-05   816   0.853E-03    0.309E-03
DAV:  11    -0.156128795956E+04   -0.29371E-05   -0.12178E-06   408   0.648E-03    0.150E-03
DAV:  12    -0.156128795979E+04   -0.22884E-06   -0.77671E-07   424   0.539E-03
   1 F= -.15612880E+04 E0= -.15612880E+04  d E =-.611828-113
```

```
  FREE ENERGIE OF THE ION-ELECTRON SYSTEM (eV)
  ---------------------------------------------------
  free  energy   TOTEN  =     -1561.28795979 eV

  energy  without entropy=    -1561.28795979  energy(sigma->0) =    -1561.28795979
 POSITION                                       TOTAL-FORCE (eV/Angst)
 -----------------------------------------------------------------------------------
     -4.54668      8.78563     10.77496        -0.002778      0.001534     -0.026098
      4.68671      8.78563     10.78008         0.000088      0.002109     -0.022717
      4.53689      4.61691      8.71857        -0.000074      0.000502      0.022561
     -4.69650      4.61691      8.71344        -0.001862      0.003815      0.023752
      4.54015      7.88926      2.22073        -0.000079     -0.001793      0.021959
     -4.69324      7.88926      2.21560         0.002470     -0.003554      0.018871
     -4.54342     12.05798      4.27711         0.002667      0.000872     -0.021215
      4.68997     12.05798      4.28224        -0.000020     -0.003202     -0.022591
      7.04102      6.78609      9.37819        -0.003388     -0.012896     -0.000973
     -2.19237      6.78609      9.37306        -0.001221     -0.012265     -0.000719
     -2.16324      9.60784      4.03900        -0.002740      0.011013     -0.003241
      7.07015      9.60784      4.04412        -0.000461      0.010772     -0.003848
      2.15998      5.43911      2.45884         0.001853      0.009938      0.004586
      2.15998     13.77656      2.45884         0.002079      0.012253      0.004139
      2.15672      7.06705      8.95668         0.002218     -0.010498      0.002564
     -7.07667      7.06705      8.95156        -0.003133      0.001119     -0.010741
     -2.16651     11.23577     10.53684        -0.002446     -0.010731     -0.001539
     -2.16651      2.89833     10.53684        -0.002591     -0.009483     -0.002020
     -7.04755      9.88880      3.61749         0.008109      0.018101     -0.018593
      2.18584      9.88880      3.62262         0.001596      0.013049     -0.000233
     -2.18910     14.05752      2.87522        -0.000638      0.013748      0.001166
     -2.18910      5.72008      2.87522        -0.001641      0.012152      0.001487
     -7.15243      8.64971      0.01683         0.008293     -0.003352      0.017347
      2.08096      8.64971      0.02195         0.007385     -0.003601      0.012856
     -0.39258      9.73495      7.75935         0.009129     -0.013766     -0.034886
     -0.39258      1.39751      7.75935         0.016235     -0.013877     -0.039191
      0.38279      5.56623     11.73417        -0.009052     -0.011459      0.034507
      0.38279     13.90367     11.73417        -0.010755     -0.013978      0.036552
      0.38605      6.93994      5.23633        -0.008946      0.010010      0.032509
      0.38605     15.27738      5.23633        -0.012159      0.007739      0.029387
     -0.38931     11.10866      1.26151         0.008979      0.011286     -0.032383
     -0.38931      2.77122      1.26151         0.010586      0.009124     -0.030914
      7.14591      8.02518     12.97886        -0.007171      0.002936     -0.007116
     -2.08748      8.02518     12.97373        -0.007362      0.003328     -0.011165
     -2.08422     12.81843      6.47589        -0.006045     -0.002334     -0.014314
     -2.08422      4.48098      6.47589        -0.008503     -0.003109     -0.014673
     -4.23001     10.99406      1.06719        -0.010940     -0.033707     -0.030465
      5.00338     10.99406      1.07231        -0.009763     -0.032607     -0.031857
      2.07769      3.85646      6.51979         0.007430      0.002634      0.006884
      2.07769     12.19390      6.51979         0.007343      0.003454      0.010231
     -4.23327      9.84955      7.56503        -0.019111      0.026333     -0.043462
      5.00011      9.84955      7.57015        -0.010339      0.031393     -0.033567
      4.22348      5.68083     11.92850         0.010006      0.032231      0.033316
     -5.00990      5.68083     11.92337         0.011443      0.031341      0.034675
      4.22675      6.82534      5.43066         0.009949     -0.032475      0.032088
     -5.00664      6.82534      5.42553         0.012151     -0.039414      0.023031
      2.18258      2.61737     10.12046         0.000690     -0.009170      0.004574
      2.18258     10.95481     10.12046         0.001978     -0.013159      0.000742
     -9.12886      8.40633     10.70478         0.003645      0.028702     -0.023701
      0.10453      8.40633     10.70991        -0.006440      0.030988     -0.011072
     -6.87520      8.92047      6.54194        -0.001556     -0.006253      0.082042
      2.35818      8.92047      6.56707        -0.002826     -0.003397      0.011639
     -2.36797     13.08919     12.92646         0.005061     -0.003098     -0.013448
     -2.36797      4.75175     12.92646         0.000924     -0.002738     -0.013442
      6.86868      7.75441      6.43374         0.001643      0.006949     -0.003959
     -2.36471      7.75441      6.42862         0.004785      0.010136     -0.003494
      2.36144      3.58569      0.06923        -0.003032      0.003951      0.002163
      2.36144     11.92314      0.06923        -0.003165      0.004052      0.007141
      0.10779      4.09984      4.21207        -0.011125     -0.021936     -0.006874
      0.10779     12.43728      4.21207        -0.006136     -0.036083     -0.011113
      9.12234      8.26856      2.29090        -0.004221     -0.034971     -0.000440
     -0.11105      8.26856      2.28578         0.006243     -0.030266      0.008941
     -0.11432     12.57505      8.78362         0.009508      0.035959      0.012679
     -0.11432      4.23761      8.78362         0.007231      0.025645      0.011674
 -----------------------------------------------------------------------------------
    total drift:                               -0.000076     -0.000247      0.000455
```

## Frequencies at the wave vectors that the supercell holds, in THz

(0.500, 0.500, 0.000): 0.76 0.76 0.84 0.84 0.87 0.87 0.99 0.99 1.02 1.02 1.14 1.14 1.21 1.21 1.25 1.25 1.27 1.27 1.35 1.35 1.42 1.42 1.54 1.54 1.58 1.58 1.66 1.66 1.77 1.77 1.86 1.86 1.95 1.95 2.00 2.00 2.05 2.05 2.18 2.18 2.22 2.22 2.30 2.30 2.45 2.45 2.54 2.54 2.55 2.55 2.60 2.60 2.71 2.71 2.75 2.75 2.81 2.81 2.86 2.86 2.92 2.92 3.05 3.05 3.05 3.05 3.08 3.08 3.19 3.19 3.24 3.24 3.28 3.28 3.36 3.36 3.41 3.41 3.50 3.50 3.56 3.56 3.58 3.58 3.85 3.85 3.85 3.85 3.99 3.99 4.10 4.10 4.22 4.22 4.31 4.31
